# Phonons of S227 in DFT: MoXeO3

Calculated with VASP (r²SCAN+rVV10) and phonopy.

## The displacements

| Run | Atom | Displacement (Å) | Energy above the undisplaced cell (meV) | Restoring force over displacement (eV/Å²) | Electronic steps |
| --- | --- | --- | --- | --- | --- |
| 1 | O 1 | 0.0016 −0.0131 −0.0151 | 2.78 | 10.827 | 12 |
| 2 | O 1 | −0.0016 −0.0131 0.0151 | 5.30 | 23.826 | 12 |
| 3 | O 1 | −0.0200 0.0000 −0.0000 | 2.70 | 8.523 | 12 |
| 4 | O 3 | 0.0016 −0.0131 −0.0151 | 4.72 | 21.506 | 12 |
| 5 | O 3 | −0.0016 −0.0131 0.0151 | 3.39 | 12.152 | 12 |
| 6 | O 3 | −0.0200 0.0000 −0.0000 | 2.53 | 9.016 | 12 |
| 7 | O 5 | 0.0016 −0.0131 −0.0151 | 1.33 | 3.511 | 12 |
| 8 | O 5 | −0.0016 −0.0131 0.0151 | 1.49 | 3.962 | 12 |
| 9 | O 5 | −0.0200 0.0000 −0.0000 | 10.73 | 49.234 | 13 |
| 10 | O 9 | 0.0016 −0.0131 −0.0151 | 5.60 | 22.779 | 12 |
| 11 | O 9 | −0.0016 −0.0131 0.0151 | 7.11 | 32.703 | 12 |
| 12 | O 9 | −0.0200 0.0000 −0.0000 | 1.93 | 5.801 | 12 |
| 13 | O 17 | 0.0016 −0.0131 −0.0151 | 4.72 | 21.100 | 12 |
| 14 | O 17 | −0.0016 −0.0131 0.0151 | 6.24 | 26.648 | 13 |
| 15 | O 17 | −0.0200 0.0000 −0.0000 | 2.59 | 6.966 | 12 |
| 16 | O 21 | 0.0016 −0.0131 −0.0151 | 1.68 | 4.912 | 12 |
| 17 | O 21 | −0.0016 −0.0131 0.0151 | 1.71 | 5.653 | 12 |
| 18 | O 21 | −0.0200 0.0000 −0.0000 | 9.41 | 44.540 | 12 |
| 19 | Mo 49 | 0.0016 −0.0131 −0.0151 | 11.28 | 50.802 | 12 |
| 20 | Mo 49 | −0.0016 −0.0131 0.0151 | 10.74 | 51.692 | 12 |
| 21 | Mo 49 | −0.0200 0.0000 −0.0000 | 13.29 | 62.926 | 12 |
| 22 | Mo 53 | 0.0016 −0.0131 −0.0151 | 8.23 | 38.393 | 12 |
| 23 | Mo 53 | −0.0016 −0.0131 0.0151 | 9.14 | 40.766 | 12 |
| 24 | Mo 53 | −0.0200 0.0000 −0.0000 | 13.96 | 65.710 | 13 |
| 25 | Xe 65 | 0.0016 −0.0131 −0.0151 | 0.93 | 1.092 | 12 |
| 26 | Xe 65 | −0.0016 −0.0131 0.0151 | 0.93 | 1.199 | 12 |
| 27 | Xe 65 | −0.0200 0.0000 −0.0000 | 0.82 | 0.548 | 12 |
| 28 | Xe 69 | 0.0016 −0.0131 −0.0151 | 0.96 | 0.913 | 12 |
| 29 | Xe 69 | −0.0016 −0.0131 0.0151 | 0.88 | 0.953 | 12 |
| 30 | Xe 69 | −0.0200 0.0000 −0.0000 | 0.84 | 1.041 | 12 |
| 31 | O 1 | −0.0016 0.0131 0.0151 | 2.93 | 11.009 | 12 |
| 32 | O 1 | 0.0016 0.0131 −0.0151 | 5.43 | 23.070 | 13 |
| 33 | O 1 | 0.0200 0.0000 0.0000 | 2.07 | 8.500 | 12 |
| 34 | O 3 | −0.0016 0.0131 0.0151 | 5.28 | 21.801 | 12 |
| 35 | O 3 | 0.0016 0.0131 −0.0151 | 2.78 | 12.018 | 12 |
| 36 | O 3 | 0.0200 0.0000 0.0000 | 2.46 | 9.038 | 12 |
| 37 | O 5 | −0.0016 0.0131 0.0151 | 1.46 | 3.667 | 12 |
| 38 | O 5 | 0.0016 0.0131 −0.0151 | 1.43 | 3.901 | 12 |
| 39 | O 5 | 0.0200 0.0000 0.0000 | 11.36 | 54.504 | 13 |
| 40 | O 9 | −0.0016 0.0131 0.0151 | 4.77 | 22.329 | 12 |
| 41 | O 9 | 0.0016 0.0131 −0.0151 | 7.77 | 35.061 | 12 |
| 42 | O 9 | 0.0200 0.0000 0.0000 | 1.73 | 5.699 | 12 |
| 43 | O 17 | −0.0016 0.0131 0.0151 | 4.94 | 20.527 | 13 |
| 44 | O 17 | 0.0016 0.0131 −0.0151 | 6.13 | 28.539 | 12 |
| 45 | O 17 | 0.0200 0.0000 0.0000 | 1.51 | 6.853 | 12 |
| 46 | O 21 | −0.0016 0.0131 0.0151 | 1.59 | 4.673 | 12 |
| 47 | O 21 | 0.0016 0.0131 −0.0151 | 1.90 | 5.725 | 12 |
| 48 | O 21 | 0.0200 0.0000 0.0000 | 8.97 | 40.707 | 13 |
| 49 | Mo 49 | −0.0016 0.0131 0.0151 | 10.40 | 50.889 | 12 |
| 50 | Mo 49 | 0.0016 0.0131 −0.0151 | 11.71 | 53.844 | 12 |
| 51 | Mo 49 | 0.0200 0.0000 0.0000 | 12.35 | 58.609 | 12 |
| 52 | Mo 53 | −0.0016 0.0131 0.0151 | 8.39 | 38.022 | 12 |
| 53 | Mo 53 | 0.0016 0.0131 −0.0151 | 8.85 | 42.526 | 12 |
| 54 | Mo 53 | 0.0200 0.0000 0.0000 | 12.55 | 60.161 | 13 |
| 55 | Xe 65 | −0.0016 0.0131 0.0151 | 0.85 | 1.076 | 12 |
| 56 | Xe 65 | 0.0016 0.0131 −0.0151 | 0.90 | 1.207 | 12 |
| 57 | Xe 65 | 0.0200 0.0000 0.0000 | 0.75 | 0.555 | 12 |
| 58 | Xe 69 | −0.0016 0.0131 0.0151 | 0.75 | 0.917 | 12 |
| 59 | Xe 69 | 0.0016 0.0131 −0.0151 | 0.85 | 0.946 | 12 |
| 60 | Xe 69 | 0.0200 0.0000 0.0000 | 0.92 | 1.004 | 12 |

## The run that the report quotes

```
DAV:   7    -0.120887979162E+04    0.32456E-03   -0.19128E-03  4864   0.163E-01    0.922E-02
DAV:   8    -0.120887971666E+04    0.74959E-04   -0.36763E-04  5104   0.866E-02    0.611E-02
DAV:   9    -0.120887967310E+04    0.43554E-04   -0.10887E-04  4528   0.371E-02    0.366E-02
DAV:  10    -0.120887964179E+04    0.31311E-04   -0.67078E-05  4432   0.264E-02    0.147E-02
DAV:  11    -0.120887963180E+04    0.99886E-05   -0.39548E-05  3600   0.194E-02    0.583E-03
DAV:  12    -0.120887962906E+04    0.27477E-05   -0.83120E-06  2712   0.977E-03    0.493E-03
DAV:  13    -0.120887962764E+04    0.14174E-05   -0.25612E-06  1968   0.665E-03
   1 F= -.12088796E+04 E0= -.12088796E+04  d E =-.179635E-12
```

```
  FREE ENERGIE OF THE ION-ELECTRON SYSTEM (eV)
  ---------------------------------------------------
  free  energy   TOTEN  =     -1208.87962764 eV

  energy  without entropy=    -1208.87962764  energy(sigma->0) =    -1208.87962764
 POSITION                                       TOTAL-FORCE (eV/Angst)
 -----------------------------------------------------------------------------------
     -2.42087    -10.39793      1.47753        -0.043865      0.048258      0.001060
     -2.42087     -3.57243      1.47753         0.013804     -0.004215      0.003158
    -14.77199     -6.97107      5.86685         0.002716      0.001631     -0.017580
    -13.94245     -6.97107     -1.99781         0.003839      0.004479     -0.019683
     -4.42657     -8.52570      1.36951        -1.033352     -0.015693     -0.041296
     -4.42657     -1.70020      1.36951        -0.004306     -0.001216     -0.002861
    -11.99858     -5.12530     -1.39453         0.003046      0.001102      0.003019
    -11.99858    -11.95080     -1.39453         0.002891      0.000669      0.003039
     -1.44945     -5.43721     -0.08526         0.001522      0.010605      0.015477
     -1.44945    -12.26271     -0.08526         0.002444      0.006362      0.016441
    -14.97569     -8.21379      0.06023         0.005280     -0.005772     -0.045547
    -14.97569     -1.38829      0.06023        -0.004594     -0.007596     -0.019108
    -14.00427     -3.25307     -1.50255        -0.015271      0.006478     -0.002404
    -14.00427    -10.07857     -1.50255        -0.013872      0.002257     -0.004715
     -1.65316     -6.67993     -5.89187        -0.005410     -0.005939      0.017676
     -2.48269     -6.67993      1.97279        -0.061322     -0.054261      0.001482
    -14.09153    -12.17515      0.28167         0.025793     -0.000421     -0.010586
    -14.09153     -5.34965      0.28167         0.026116      0.003344     -0.011279
     -2.33361     -1.47585     -0.30669        -0.027091     -0.001110      0.002677
     -2.33361     -8.30135     -0.30669        -0.139819     -0.017793      0.123582
    -15.90854     -5.11054     -1.91718        -0.008350     -0.001330      0.003399
    -15.90854    -11.93604     -1.91718        -0.009021     -0.002460      0.003285
     -0.51660     -8.54046      1.89215         0.068030      0.003529     -0.006001
     -0.51660     -1.71496      1.89215        -0.006438      0.001572     -0.004041
     -2.06792     -3.55832     -1.95954        -0.010600      0.017435      0.013468
     -2.06792    -10.38382     -1.95954        -0.004263     -0.002299      0.017031
    -14.41903     -6.98518      2.42978        -0.001883      0.032429      0.008581
    -13.58950     -6.98518     -5.43488        -0.017221     -0.013230     -0.004774
     -4.84133     -8.53805      5.30184        -0.001538      0.001606     -0.002185
     -4.01180     -8.53805     -2.56282        -0.008238      0.000171     -0.005623
    -11.58381     -5.11295     -5.32686         0.004842     -0.002574      0.002617
    -12.41334     -5.11295      2.53780         0.004607      0.001132      0.002424
     -1.03468     -4.80104     -4.01759         0.001879     -0.008735      0.021962
     -1.86422     -4.80104      3.84707         0.002718     -0.006856      0.021227
    -15.39046     -8.84996      3.99256        -0.002871      0.008078      0.000318
    -14.56092     -8.84996     -3.87209        -0.003343      0.007453     -0.023452
    -14.35722    -10.09268      1.93452         0.016291     -0.040881     -0.009445
    -14.35722     -3.26718      1.93452         0.000432      0.005100     -0.020344
     -2.00611     -6.66582     -2.45480         0.013542      0.009254      0.001410
     -2.83564     -6.66582      5.40986         0.007219     -0.008698     -0.001602
    -13.67676     -4.88860     -3.65066         0.024517     -0.002384     -0.003517
    -14.50629     -4.88860      4.21400         0.024656      0.001145     -0.003538
     -2.74838     -8.76240      3.62564        -0.047413      0.001300     -0.043604
     -1.91885     -8.76240     -4.23902        -0.025722      0.001005      0.003003
    -15.49377     -5.12771     -5.84951        -0.009748     -0.001391      0.003704
    -16.32331     -5.12771      2.01515        -0.012081      0.006633      0.003947
     -0.93137     -8.52329      5.82448        -0.014693     -0.002131     -0.004114
     -0.10183     -8.52329     -2.04017        -0.002521     -0.002676     -0.009109
    -15.21356     -8.48503      1.73991        -0.104469      0.001191      0.023791
    -15.21356     -1.65953      1.73991         0.014906      0.003868      0.030474
     -1.21158     -5.16598     -1.76493         0.005944     -0.017245     -0.023022
     -1.21158    -11.99148     -1.76493         0.005533      0.007426     -0.022351
     -2.77350     -8.49618      1.37621         1.331147      0.026821     -0.045402
     -2.75350     -1.67068      1.37624         0.027377      0.007000     -0.004094
    -13.67164     -5.15482     -1.40127        -0.017753     -0.009720      0.010052
    -13.67164    -11.98032     -1.40127        -0.017361     -0.002248      0.009579
    -15.62832     -8.57873      5.67224         0.018409     -0.005619      0.013347
    -14.79879     -8.57873     -2.19242         0.003319     -0.001226      0.046612
     -0.79682     -5.07228     -5.69726        -0.000010      0.025963     -0.033300
     -1.62635     -5.07228      2.16740         0.001809     -0.013337     -0.033445
     -3.16827     -8.56757      5.30857         0.027740     -0.003601      0.022895
     -2.33873     -8.56757     -2.55609         0.027411     -0.002854      0.012132
    -13.25688     -5.08343     -5.33359        -0.019839      0.031305      0.004387
    -14.08641     -5.08343      2.53106        -0.019919     -0.021340      0.010927
     -7.35006     -1.77066     -0.94278         0.001898      0.002095      0.001304
     -7.35006     -8.59617     -0.94278         0.000975      0.002051      0.000206
     -9.07508    -11.88034      0.91776        -0.001951     -0.002137     -0.001240
     -9.07508     -5.05484      0.91776        -0.001936     -0.002081     -0.001245
    -11.40732     -8.41616      0.56772        -0.001184      0.004373      0.002696
    -11.40732     -1.59066      0.56772        -0.001245      0.004436      0.002672
     -5.01782     -5.23484     -0.59274         0.000560     -0.003229     -0.003565
     -5.01782    -12.06034     -0.59274         0.000528     -0.005409     -0.003469
     -7.76483     -8.46759      2.98955         0.000842     -0.002017      0.002022
     -6.93530     -8.46759     -4.87511         0.001903     -0.002104      0.001286
     -8.66031     -5.18342     -3.01457        -0.001908      0.002087     -0.001260
     -9.48984     -5.18342      4.85009        -0.001908      0.002103     -0.001275
    -11.82209     -8.64759      4.50005        -0.001339     -0.004457      0.002601
    -10.99255     -8.64759     -3.36461        -0.001265     -0.004459      0.002665
     -4.60305     -5.00341     -4.52507         0.000307      0.003333     -0.001720
     -5.43259     -5.00341      3.33959         0.000138      0.005666     -0.001837
 -----------------------------------------------------------------------------------
    total drift:                                0.000070      0.000033      0.000038
```

## Frequencies at the wave vectors that the supercell holds, in THz

(0.500, 0.500, 0.000): 0.57 0.57 0.60 0.60 0.98 0.98 1.06 1.06 1.14 1.14 1.17 1.17 1.39 1.39 1.46 1.46 1.54 1.54 1.55 1.55 1.64 1.64 1.71 1.71 1.98 1.98 2.20 2.20 2.62 2.62 2.66 2.66 2.97 2.97 3.13 3.13 3.36 3.36 3.49 3.49 4.01 4.01 4.23 4.23 4.67 4.67 4.85 4.85 5.60 5.60 5.67 5.67 6.26 6.26 6.40 6.40 6.85 6.85 6.99 6.99 7.31 7.31 7.40 7.40 7.79 7.79 8.09 8.09 9.11 9.11 9.13 9.13 9.67 9.67 10.00 10.00 10.59 10.59 10.73 10.73 11.07 11.07 11.30 11.30 11.43 11.43 11.66 11.66 11.77 11.77 11.99 11.99 12.73 12.73 12.78 12.78 22.25 22.25 22.57 22.57 23.12 23.12 23.55 23.55 26.35 26.35 26.37 26.37 28.34 28.34 28.38 28.38 30.18 30.18 30.20 30.20 30.89 30.89 30.89 30.89

Further known sources of error: the phonons' missing dipole–dipole term.
